# A comparison of methods: Ta5Sb4As5Se8N18 (part 1 of 2)

The nominal charges in Ta5Sb4As5Se8N18 are Ta +5, Sb +5, As +5, Se -2 and N -3.

VASP's OUTCAR for polymorph F1, relaxed in r2SCAN+D3(BJ)
  FREE ENERGIE OF THE ION-ELECTRON SYSTEM (eV)
  ---------------------------------------------------
  free  energy   TOTEN  =      -730.72114481 eV
  energy  without entropy=     -730.70350611  energy(sigma->0) =     -730.71232546
 Edisp (eV)   -4.77902
  in kB      -1.96009    -1.87982    -1.67554    -0.00744     0.02210    -0.01990
  external pressure =       -1.84 kB  Pullay stress =        0.00 kB
 VOLUME and BASIS-vectors are now :
 -----------------------------------------------------------------------------
  energy-cutoff  :      600.00
  volume of cell :      882.48
      direct lattice vectors                 reciprocal lattice vectors
     3.554789698  0.000560996 -0.001096825     0.281311087  0.043194602  0.023693231
    -1.767012492 11.501038179  0.012553525    -0.000010573  0.086935917  0.010197846
    -1.429004925 -2.531858338 21.582431698     0.000014302 -0.000048372  0.046329254
  length of vectors
     3.554789912 11.635994582 21.777367144     0.285592491  0.087531993  0.046329282

VASP's OUTCAR for polymorph F1, relaxed in r2SCAN+D4
  FREE ENERGIE OF THE ION-ELECTRON SYSTEM (eV)
  ---------------------------------------------------
  free  energy   TOTEN  =      -729.42906711 eV
  energy  without entropy=     -729.41140617  energy(sigma->0) =     -729.42023664
  Edisp (eV):   -3.45213
  in kB      -1.15850    -1.02323    -0.87049    -0.00268     0.05780    -0.00122
  external pressure =       -1.02 kB  Pullay stress =        0.00 kB
 VOLUME and BASIS-vectors are now :
 -----------------------------------------------------------------------------
  energy-cutoff  :      600.00
  volume of cell :      892.91
      direct lattice vectors                 reciprocal lattice vectors
     3.561437657  0.000533043  0.000051605     0.280778692  0.043116510  0.023435588
    -1.770915288 11.526223606  0.011296850    -0.000013128  0.086746913  0.009952884
    -1.432071668 -2.495554096 21.748752123    -0.000000659 -0.000045161  0.045974424
  length of vectors
     3.561437697 11.661479288 21.938250578     0.285034970  0.087316018  0.045974446

VASP's OUTCAR for polymorph F1, relaxed in r2SCAN+rVV10
  FREE ENERGIE OF THE ION-ELECTRON SYSTEM (eV)
  ---------------------------------------------------
  free  energy   TOTEN  =      -715.74935028 eV
  energy  without entropy=     -715.73110195  energy(sigma->0) =     -715.74022611
  in kB      -2.59322    -1.12637    -1.08396     0.06452     0.44714    -0.07228
  external pressure =       -1.60 kB  Pullay stress =        0.00 kB
 VOLUME and BASIS-vectors are now :
 -----------------------------------------------------------------------------
  energy-cutoff  :      600.00
  volume of cell :      875.93
      direct lattice vectors                 reciprocal lattice vectors
     3.562629410  0.000000539 -0.001262656     0.280699831  0.043336091  0.023360641
    -1.773084489 11.486390005 -0.003027777     0.000003679  0.087062869  0.010418609
    -1.386014757 -2.561571168 21.406201339     0.000016558  0.000014871  0.046718286
  length of vectors
     3.562629633 11.622434905 21.603428884     0.284984441  0.087684038  0.046718292

VASP's OUTCAR for polymorph S3, relaxed in r2SCAN+D3(BJ)
  FREE ENERGIE OF THE ION-ELECTRON SYSTEM (eV)
  ---------------------------------------------------
  free  energy   TOTEN  =      -730.55239301 eV
  energy  without entropy=     -730.53869841  energy(sigma->0) =     -730.54554571
 Edisp (eV)   -4.81807
  in kB      -0.90386    -1.83011    -2.92134    -0.04896     0.37668    -0.02532
  external pressure =       -1.89 kB  Pullay stress =        0.00 kB
 VOLUME and BASIS-vectors are now :
 -----------------------------------------------------------------------------
  energy-cutoff  :      600.00
  volume of cell :      873.83
      direct lattice vectors                 reciprocal lattice vectors
     3.572772990  0.001452196 -0.000596340     0.279910667 -0.043654843 -0.010268766
     1.789906951 11.477552988 -0.003576185    -0.000037253  0.087128963 -0.011012964
     1.201935019  2.694049017 21.309878335     0.000007827  0.000013400  0.046924458
  length of vectors
     3.572773334 11.616281775 21.513099789     0.283480466  0.087822224  0.046924461

VASP's OUTCAR for polymorph S3, relaxed in r2SCAN+D4
  FREE ENERGIE OF THE ION-ELECTRON SYSTEM (eV)
  ---------------------------------------------------
  free  energy   TOTEN  =      -729.26336484 eV
  energy  without entropy=     -729.25427293  energy(sigma->0) =     -729.25881889
  Edisp (eV):   -3.46847
  in kB      -1.76740    -1.97867    -1.98197    -0.01460    -0.06788     0.00304
  external pressure =       -1.91 kB  Pullay stress =        0.00 kB
 VOLUME and BASIS-vectors are now :
 -----------------------------------------------------------------------------
  energy-cutoff  :      600.00
  volume of cell :      890.17
      direct lattice vectors                 reciprocal lattice vectors
     3.583843662 -0.000387171 -0.000137487     0.279035491  0.043180771  0.020793712
    -1.783348243 11.522019694  0.004220243     0.000009788  0.086787921  0.010738183
    -1.193680225 -2.667060788 21.556751605     0.000001778 -0.000016715  0.046387209
  length of vectors
     3.583843686 11.659214665 21.753887595     0.283121463  0.087449711  0.046387212

VASP's OUTCAR for polymorph S3, relaxed in r2SCAN+rVV10
  FREE ENERGIE OF THE ION-ELECTRON SYSTEM (eV)
  ---------------------------------------------------
  free  energy   TOTEN  =      -715.60466755 eV
  energy  without entropy=     -715.59011325  energy(sigma->0) =     -715.59739040
  in kB      -1.35820    -2.14551    -3.27273     0.05628    -0.36303    -0.00957
  external pressure =       -2.26 kB  Pullay stress =        0.00 kB
 VOLUME and BASIS-vectors are now :
 -----------------------------------------------------------------------------
  energy-cutoff  :      600.00
  volume of cell :      874.57
      direct lattice vectors                 reciprocal lattice vectors
     3.575712470 -0.000374504  0.000415803     0.279666613  0.043512280  0.021405789
    -1.787797976 11.489572274  0.002331993     0.000007828  0.087034413  0.011068866
    -1.208139327 -2.707167162 21.287290908    -0.000005464 -0.000010384  0.046974756
  length of vectors
     3.575712514 11.627832906 21.492722230     0.283839639  0.087735449  0.046974757

VASP's OUTCAR for polymorph S2, relaxed in r2SCAN+D3(BJ)
  FREE ENERGIE OF THE ION-ELECTRON SYSTEM (eV)
  ---------------------------------------------------
  free  energy   TOTEN  =      -730.56438522 eV
  energy  without entropy=     -730.54746384  energy(sigma->0) =     -730.55592453
 Edisp (eV)   -4.79452
  in kB      -2.27508    -1.95167    -0.72260     0.07563     0.61403     0.00007
  external pressure =       -1.65 kB  Pullay stress =        0.00 kB
 VOLUME and BASIS-vectors are now :
 -----------------------------------------------------------------------------
  energy-cutoff  :      600.00
  volume of cell :      878.26
      direct lattice vectors                 reciprocal lattice vectors
     3.547832976 -0.000323874  0.000325159     0.281864199  0.043160628  0.021153100
    -1.770522255 11.564825352 -0.004646303     0.000006942  0.086474331  0.010383875
    -1.212897316 -2.570395162 21.406422618    -0.000004280  0.000018114  0.046716884
  length of vectors
     3.547833006 11.699570764 21.594281198     0.285933069  0.087095550  0.046716888

VASP's OUTCAR for polymorph S2, relaxed in r2SCAN+D4
  FREE ENERGIE OF THE ION-ELECTRON SYSTEM (eV)
  ---------------------------------------------------
  free  energy   TOTEN  =      -729.27492486 eV
  energy  without entropy=     -729.25787494  energy(sigma->0) =     -729.26639990
  Edisp (eV):   -3.45430
  in kB      -2.58523    -2.34624    -1.61398     0.05015     0.47609     0.00025
  external pressure =       -2.18 kB  Pullay stress =        0.00 kB
 VOLUME and BASIS-vectors are now :
 -----------------------------------------------------------------------------
  energy-cutoff  :      600.00
  volume of cell :      893.16
      direct lattice vectors                 reciprocal lattice vectors
     3.555671562  0.000090685 -0.000074049     0.281240162  0.043024405  0.020895742
    -1.773078171 11.588963250  0.002514360    -0.000001988  0.086286478  0.010203588
    -1.218284232 -2.563099628 21.674573781     0.000000961 -0.000009863  0.046135896
  length of vectors
     3.555671564 11.723816858 21.859571010     0.285278391  0.086887683  0.046135898

VASP's OUTCAR for polymorph S2, relaxed in r2SCAN+rVV10
  FREE ENERGIE OF THE ION-ELECTRON SYSTEM (eV)
  ---------------------------------------------------
  free  energy   TOTEN  =      -715.61716948 eV
  energy  without entropy=     -715.60019530  energy(sigma->0) =     -715.60868239
  in kB      -1.50610    -1.55436    -1.92272     0.04383    -0.07661     0.00473
  external pressure =       -1.66 kB  Pullay stress =        0.00 kB
 VOLUME and BASIS-vectors are now :
 -----------------------------------------------------------------------------
  energy-cutoff  :      600.00
  volume of cell :      875.98
      direct lattice vectors                 reciprocal lattice vectors
     3.545849914 -0.000142884  0.000117978     0.282020861  0.043063120  0.021248512
    -1.768009149 11.577326535  0.002807605     0.000003134  0.086373683  0.010404284
    -1.215222660 -2.570265886 21.338049991    -0.000001560 -0.000011603  0.046863152
  length of vectors
     3.545849919 11.711547888 21.526620967     0.286079880  0.086998059  0.046863154

VASP's OUTCAR for polymorph F2, relaxed in r2SCAN+D3(BJ)
  FREE ENERGIE OF THE ION-ELECTRON SYSTEM (eV)
  ---------------------------------------------------
  free  energy   TOTEN  =      -730.54985868 eV
  energy  without entropy=     -730.53275393  energy(sigma->0) =     -730.54130631
 Edisp (eV)   -4.80583
  in kB      -1.34189    -1.96128    -1.82491     0.06445    -0.23763     0.00776
  external pressure =       -1.71 kB  Pullay stress =        0.00 kB
 VOLUME and BASIS-vectors are now :
 -----------------------------------------------------------------------------
  energy-cutoff  :      600.00
  volume of cell :      877.53
      direct lattice vectors                 reciprocal lattice vectors
     3.568322075 -0.000731364  0.000302552     0.280250746  0.043303422  0.022297268
    -1.777278585 11.504018890 -0.003576048     0.000016867  0.086932236  0.011216321
    -1.274741816 -2.758084668 21.378486586    -0.000003963  0.000013929  0.046777556
  length of vectors
     3.568322162 11.640497523 21.593325044     0.284451816  0.087652837  0.046777559

VASP's OUTCAR for polymorph F2, relaxed in r2SCAN+D4
  FREE ENERGIE OF THE ION-ELECTRON SYSTEM (eV)
  ---------------------------------------------------
  free  energy   TOTEN  =      -729.24683865 eV
  energy  without entropy=     -729.23582999  energy(sigma->0) =     -729.24133432
  Edisp (eV):   -3.46893
  in kB      -1.47061    -1.51820    -1.66241     0.00289    -0.00738     0.00329
  external pressure =       -1.55 kB  Pullay stress =        0.00 kB
 VOLUME and BASIS-vectors are now :
 -----------------------------------------------------------------------------
  energy-cutoff  :      600.00
  volume of cell :      889.97
      direct lattice vectors                 reciprocal lattice vectors
     3.578616563  0.000654253 -0.000037422     0.279429931  0.043172003  0.022033498
    -1.782642200 11.535290032  0.005537514    -0.000015733  0.086682815  0.010933694
    -1.279678069 -2.719332426 21.557147937     0.000000489 -0.000022192  0.046385555
  length of vectors
     3.578616623 11.672221725 21.765637412     0.283602509  0.087369653  0.046385561

VASP's OUTCAR for polymorph F2, relaxed in r2SCAN+rVV10
  FREE ENERGIE OF THE ION-ELECTRON SYSTEM (eV)
  ---------------------------------------------------
  free  energy   TOTEN  =      -715.59074077 eV
  energy  without entropy=     -715.57984587  energy(sigma->0) =     -715.58529332
  in kB      -1.22355    -1.26996    -1.38978    -0.04076     0.05920    -0.01142
  external pressure =       -1.29 kB  Pullay stress =        0.00 kB
 VOLUME and BASIS-vectors are now :
 -----------------------------------------------------------------------------
  energy-cutoff  :      600.00
  volume of cell :      872.53
      direct lattice vectors                 reciprocal lattice vectors
     3.573768683  0.000778129  0.000747353     0.279802523  0.043270842  0.022528264
    -1.780136747 11.514101963 -0.006131716    -0.000021261  0.086852719  0.011239205
    -1.282885029 -2.744301535 21.204594237    -0.000009868  0.000023590  0.047162047
  length of vectors
     3.573768846 11.650899899 21.419892663     0.284023485  0.087576909  0.047162054

VASP's OUTCAR for polymorph F3, relaxed in r2SCAN+D3(BJ)
  FREE ENERGIE OF THE ION-ELECTRON SYSTEM (eV)
  ---------------------------------------------------
  free  energy   TOTEN  =      -730.50785212 eV
  energy  without entropy=     -730.49644564  energy(sigma->0) =     -730.50214888
 Edisp (eV)   -4.80828
  in kB      -1.77584    -1.62660    -1.59491    -0.00154     0.07116    -0.01439
  external pressure =       -1.67 kB  Pullay stress =        0.00 kB
 VOLUME and BASIS-vectors are now :
 -----------------------------------------------------------------------------
  energy-cutoff  :      600.00
  volume of cell :      877.24
      direct lattice vectors                 reciprocal lattice vectors
     3.576362934  0.000577010  0.000282147     0.279605043  0.043370364  0.020778277
    -1.784372735 11.504728473 -0.002148671    -0.000014884  0.086920510  0.010902963
    -1.169530192 -2.674557945 21.320491818    -0.000003702  0.000008186  0.046904057
  length of vectors
     3.576362992 11.642283621 21.519396656     0.283710602  0.087601655  0.046904058

VASP's OUTCAR for polymorph F3, relaxed in r2SCAN+D4
  FREE ENERGIE OF THE ION-ELECTRON SYSTEM (eV)
  ---------------------------------------------------
  free  energy   TOTEN  =      -729.21235625 eV
  energy  without entropy=     -729.20059614  energy(sigma->0) =     -729.20647620
  Edisp (eV):   -3.46815
  in kB      -1.78307    -1.81592    -1.90908     0.00401    -0.03759    -0.00158
  external pressure =       -1.84 kB  Pullay stress =        0.00 kB
 VOLUME and BASIS-vectors are now :
 -----------------------------------------------------------------------------
  energy-cutoff  :      600.00
  volume of cell :      891.19
      direct lattice vectors                 reciprocal lattice vectors
     3.582233458  0.000643895  0.000609688     0.279144200  0.043251505  0.020432598
    -1.786791079 11.531843379  0.000136283    -0.000017393  0.086713584  0.010616429
    -1.169784209 -2.641375090 21.572485396    -0.000007889 -0.000001770  0.046354700
  length of vectors
     3.582233568 11.669448749 21.765049589     0.283213114  0.087361059  0.046354701

VASP's OUTCAR for polymorph F3, relaxed in r2SCAN+rVV10
  FREE ENERGIE OF THE ION-ELECTRON SYSTEM (eV)
  ---------------------------------------------------
  free  energy   TOTEN  =      -715.55304373 eV
  energy  without entropy=     -715.53705368  energy(sigma->0) =     -715.54504870
  in kB      -0.52689    -1.35650    -3.02765     0.06753    -0.28943     0.01711
  external pressure =       -1.64 kB  Pullay stress =        0.00 kB
 VOLUME and BASIS-vectors are now :
 -----------------------------------------------------------------------------
  energy-cutoff  :      600.00
  volume of cell :      874.06
      direct lattice vectors                 reciprocal lattice vectors
     3.573454528 -0.000192176  0.000139335     0.279842773  0.043404635  0.020927036
    -1.784976356 11.505686884  0.005380384     0.000004251  0.086909125  0.010856079
    -1.177830196 -2.655298624 21.257646662    -0.000001835 -0.000022281  0.047039011
  length of vectors
     3.573454536 11.643324277 21.455196023     0.283961055  0.087584533  0.047039016

VASP's OUTCAR for polymorph S11, relaxed in r2SCAN+D3(BJ)
  FREE ENERGIE OF THE ION-ELECTRON SYSTEM (eV)
  ---------------------------------------------------
  free  energy   TOTEN  =      -730.37490508 eV
  energy  without entropy=     -730.35239204  energy(sigma->0) =     -730.36364856
 Edisp (eV)   -4.55039
  in kB      -1.79268    -1.75759    -1.88562     0.00499    -0.02859     0.03631
  external pressure =       -1.81 kB  Pullay stress =        0.00 kB
 VOLUME and BASIS-vectors are now :
 -----------------------------------------------------------------------------
  energy-cutoff  :      600.00
  volume of cell :      926.33
      direct lattice vectors                 reciprocal lattice vectors
     3.556313795 -0.000097057  0.007892575     0.281134644  0.040718961  0.025459269
    -1.753651576 12.110870859 -0.005100883    -0.000048636  0.082573061  0.022930505
    -1.082456575 -5.972786784 21.505791039    -0.000103187  0.000004641  0.046495199
  length of vectors
     3.556322554 12.237177486 22.346027442     0.285206761  0.085697846  0.046495313

VASP's OUTCAR for polymorph S11, relaxed in r2SCAN+D4
  FREE ENERGIE OF THE ION-ELECTRON SYSTEM (eV)
  ---------------------------------------------------
  free  energy   TOTEN  =      -729.15654323 eV
  energy  without entropy=     -729.13231000  energy(sigma->0) =     -729.14442662
  Edisp (eV):   -3.29273
  in kB      -1.56194    -1.85646    -1.98785     0.00194    -0.00904     0.00758
  external pressure =       -1.80 kB  Pullay stress =        0.00 kB
 VOLUME and BASIS-vectors are now :
 -----------------------------------------------------------------------------
  energy-cutoff  :      600.00
  volume of cell :      937.49
      direct lattice vectors                 reciprocal lattice vectors
     3.559052201 -0.000534544  0.001359954     0.280969935  0.040640982  0.025780021
    -1.755406218 12.140555687 -0.007281982     0.000003636  0.082382794  0.022865987
    -1.119864472 -6.022966197 21.700040589    -0.000017607  0.000025099  0.046088921
  length of vectors
     3.559052501 12.266808730 22.548214559     0.285062104  0.085497240  0.046088931

VASP's OUTCAR for polymorph S11, relaxed in r2SCAN+rVV10
  FREE ENERGIE OF THE ION-ELECTRON SYSTEM (eV)
  ---------------------------------------------------
  free  energy   TOTEN  =      -715.43013135 eV
  energy  without entropy=     -715.40431521  energy(sigma->0) =     -715.41722328
  in kB      -2.03328    -1.16916    -1.70857    -0.02955    -0.17649     0.04199
  external pressure =       -1.64 kB  Pullay stress =        0.00 kB
 VOLUME and BASIS-vectors are now :
 -----------------------------------------------------------------------------
  energy-cutoff  :      600.00
  volume of cell :      915.17
      direct lattice vectors                 reciprocal lattice vectors
     3.554557049  0.000091084  0.001536645     0.281316402  0.040669099  0.026743258
    -1.753721038 12.130288181  0.000845362    -0.000012191  0.082434885  0.023313950
    -1.149839643 -6.002537923 21.223538318    -0.000020368 -0.000006228  0.047114632
  length of vectors
     3.554557382 12.256403614 22.085994917     0.285496227  0.085668259  0.047114637

VASP's OUTCAR for polymorph S8, relaxed in r2SCAN+D3(BJ)
  FREE ENERGIE OF THE ION-ELECTRON SYSTEM (eV)
  ---------------------------------------------------
  free  energy   TOTEN  =      -730.44918695 eV
  energy  without entropy=     -730.43252992  energy(sigma->0) =     -730.44085844
 Edisp (eV)   -4.73594
  in kB      -2.13102    -1.91831    -1.96882    -0.00368    -0.04474     0.00712
  external pressure =       -2.01 kB  Pullay stress =        0.00 kB
 VOLUME and BASIS-vectors are now :
 -----------------------------------------------------------------------------
  energy-cutoff  :      600.00
  volume of cell :      887.56
      direct lattice vectors                 reciprocal lattice vectors
     3.553247663  0.000114714  0.000050625     0.281430978  0.043229554  0.021242922
    -1.767284879 11.505821223 -0.001073443    -0.000002918  0.086912814  0.007882386
    -1.336242773 -1.968963346 21.709702229    -0.000000656  0.000004197  0.046062695
  length of vectors
     3.553247665 11.640756806 21.839723723     0.285523119  0.087269521  0.046062695

VASP's OUTCAR for polymorph S8, relaxed in r2SCAN+D4
  FREE ENERGIE OF THE ION-ELECTRON SYSTEM (eV)
  ---------------------------------------------------
  free  energy   TOTEN  =      -729.16865703 eV
  energy  without entropy=     -729.15043260  energy(sigma->0) =     -729.15954482
  Edisp (eV):   -3.42665
  in kB      -1.98434    -1.58568    -1.75359     0.00991     0.05123     0.01548
  external pressure =       -1.77 kB  Pullay stress =        0.00 kB
 VOLUME and BASIS-vectors are now :
 -----------------------------------------------------------------------------
  energy-cutoff  :      600.00
  volume of cell :      895.70
      direct lattice vectors                 reciprocal lattice vectors
     3.560413332  0.000349271  0.000921755     0.280856604  0.043174240  0.020961600
    -1.770846805 11.518267087  0.002938264    -0.000010525  0.086815018  0.007760085
    -1.329882734 -1.952343952 21.839808102    -0.000011852 -0.000013502  0.045786019
  length of vectors
     3.560413469 11.653599604 21.967190374     0.284927773  0.087161151  0.045786023

VASP's OUTCAR for polymorph S8, relaxed in r2SCAN+rVV10
  FREE ENERGIE OF THE ION-ELECTRON SYSTEM (eV)
  ---------------------------------------------------
  free  energy   TOTEN  =      -715.51269395 eV
  energy  without entropy=     -715.49666199  energy(sigma->0) =     -715.50467797
  in kB      -1.01428    -1.52731    -1.47648    -0.00063     0.12462    -0.00822
  external pressure =       -1.34 kB  Pullay stress =        0.00 kB
 VOLUME and BASIS-vectors are now :
 -----------------------------------------------------------------------------
  energy-cutoff  :      600.00
  volume of cell :      877.99
      direct lattice vectors                 reciprocal lattice vectors
     3.550703209 -0.000108623 -0.000211858     0.281636955  0.043200755  0.021464718
    -1.765653461 11.511428363 -0.001356983     0.000003146  0.086871640  0.008182620
    -1.326802191 -2.023295362 21.481037534     0.000002778  0.000005914  0.046553415
  length of vectors
     3.550703217 11.646051560 21.616870766     0.285738366  0.087256158  0.046553415

VASP's OUTCAR for polymorph S12, relaxed in r2SCAN+D3(BJ)
  FREE ENERGIE OF THE ION-ELECTRON SYSTEM (eV)
  ---------------------------------------------------
  free  energy   TOTEN  =      -730.35115692 eV
  energy  without entropy=     -730.32891741  energy(sigma->0) =     -730.34003717
 Edisp (eV)   -4.53400
  in kB      -1.66177    -1.79844    -1.72816     0.00597    -0.01370     0.02867
  external pressure =       -1.73 kB  Pullay stress =        0.00 kB
 VOLUME and BASIS-vectors are now :
 -----------------------------------------------------------------------------
  energy-cutoff  :      600.00
  volume of cell :      929.47
      direct lattice vectors                 reciprocal lattice vectors
     3.551542298 -0.000696055  0.001626303     0.281562780  0.040595038  0.028366196
    -1.748688842 12.125345520  0.004823911     0.000005912  0.082463824  0.022384031
    -1.329607307 -5.857822101 21.580843732    -0.000021220 -0.000021492  0.046330250
  length of vectors
     3.551542739 12.250793440 22.401222099     0.285884937  0.085447804  0.046330260

VASP's OUTCAR for polymorph S12, relaxed in r2SCAN+D4
  FREE ENERGIE OF THE ION-ELECTRON SYSTEM (eV)
  ---------------------------------------------------
  free  energy   TOTEN  =      -729.13959803 eV
  energy  without entropy=     -729.11581746  energy(sigma->0) =     -729.12770774
  Edisp (eV):   -3.27152
  in kB      -1.76015    -1.88588    -1.79086    -0.01421    -0.07768     0.00835
  external pressure =       -1.81 kB  Pullay stress =        0.00 kB
 VOLUME and BASIS-vectors are now :
 -----------------------------------------------------------------------------
  energy-cutoff  :      600.00
  volume of cell :      946.38
      direct lattice vectors                 reciprocal lattice vectors
     3.555432879 -0.000317020  0.001687659     0.281250026  0.040558145  0.028008387
    -1.752918178 12.157589036 -0.002890973    -0.000003154  0.082257950  0.022095403
    -1.332279887 -5.881204862 21.894673997    -0.000021679  0.000007735  0.045673967
  length of vectors
     3.555433293 12.283309882 22.709916111     0.285536355  0.085173806  0.045673972

VASP's OUTCAR for polymorph S12, relaxed in r2SCAN+rVV10
  FREE ENERGIE OF THE ION-ELECTRON SYSTEM (eV)
  ---------------------------------------------------
  free  energy   TOTEN  =      -715.40918220 eV
  energy  without entropy=     -715.38703041  energy(sigma->0) =     -715.39810630
  in kB      -1.64769    -2.06422    -1.75615     0.03984     0.02674     0.01978
  external pressure =       -1.82 kB  Pullay stress =        0.00 kB
 VOLUME and BASIS-vectors are now :
 -----------------------------------------------------------------------------
  energy-cutoff  :      600.00
  volume of cell :      926.54
      direct lattice vectors                 reciprocal lattice vectors
     3.552548484 -0.000719218  0.003966775     0.281463907  0.040606807  0.028998441
    -1.751143912 12.138102219 -0.000198962    -0.000008215  0.082384382  0.022294198
    -1.374732461 -5.814288346 21.485198470    -0.000051966 -0.000006734  0.046538523
  length of vectors
     3.552550772 12.263769018 22.300439269     0.285852677  0.085347629  0.046538553

VASP's OUTCAR for polymorph S7, relaxed in r2SCAN+D3(BJ)
  FREE ENERGIE OF THE ION-ELECTRON SYSTEM (eV)
  ---------------------------------------------------
  free  energy   TOTEN  =      -730.43143319 eV
  energy  without entropy=     -730.41629349  energy(sigma->0) =     -730.42386334
 Edisp (eV)   -4.64391
  in kB      -1.57245    -1.75215    -1.63708    -0.00839    -0.02498    -0.00884
  external pressure =       -1.65 kB  Pullay stress =        0.00 kB
 VOLUME and BASIS-vectors are now :
 -----------------------------------------------------------------------------
  energy-cutoff  :      600.00
  volume of cell :      900.34
      direct lattice vectors                 reciprocal lattice vectors
     3.564164532  0.000342260 -0.000661994     0.280574160 -0.043415815 -0.003608338
     1.770444711 11.441266290  0.002531974    -0.000009693  0.087405961 -0.006995138
     0.557390821  1.767086409 22.079406157     0.000008413 -0.000011325  0.045291767
  length of vectors
     3.564164610 11.577437333 22.157018192     0.283936283  0.087685426  0.045291769

VASP's OUTCAR for polymorph S7, relaxed in r2SCAN+D4
  FREE ENERGIE OF THE ION-ELECTRON SYSTEM (eV)
  ---------------------------------------------------
  free  energy   TOTEN  =      -729.18586368 eV
  energy  without entropy=     -729.17076479  energy(sigma->0) =     -729.17831424
  Edisp (eV):   -3.35238
  in kB      -1.58280    -1.76193    -1.60472    -0.01980    -0.03632    -0.00401
  external pressure =       -1.65 kB  Pullay stress =        0.00 kB
 VOLUME and BASIS-vectors are now :
 -----------------------------------------------------------------------------
  energy-cutoff  :      600.00
  volume of cell :      913.86
      direct lattice vectors                 reciprocal lattice vectors
     3.570145797  0.000371661 -0.001148601     0.280103977 -0.043334726 -0.003543991
     1.773967497 11.466383934  0.000773210    -0.000011284  0.087213661 -0.006854699
     0.553918917  1.754674072 22.324146095     0.000014412 -0.000005250  0.044794602
  length of vectors
     3.570146001 11.602798016 22.399848351     0.283458456  0.087482625  0.044794604

VASP's OUTCAR for polymorph S7, relaxed in r2SCAN+rVV10
  FREE ENERGIE OF THE ION-ELECTRON SYSTEM (eV)
  ---------------------------------------------------
  free  energy   TOTEN  =      -715.49528591 eV
  energy  without entropy=     -715.48034337  energy(sigma->0) =     -715.48781464
  in kB      -1.29994    -1.50117    -1.82718    -0.00669     0.07140    -0.02158
  external pressure =       -1.54 kB  Pullay stress =        0.00 kB
 VOLUME and BASIS-vectors are now :
 -----------------------------------------------------------------------------
  energy-cutoff  :      600.00
  volume of cell :      896.13
      direct lattice vectors                 reciprocal lattice vectors
     3.564163311  0.000319076 -0.000957474     0.280573582 -0.043405327 -0.003950173
     1.770533361 11.444855052 -0.000705204    -0.000009709  0.087376575 -0.007023771
     0.582505231  1.766028043 21.968799303     0.000012228  0.000000913  0.045518704
  length of vectors
     3.564163454 11.580997196 22.047365153     0.283938658  0.087658424  0.045518705

VASP's OUTCAR for polymorph S6, relaxed in r2SCAN+D3(BJ)
  FREE ENERGIE OF THE ION-ELECTRON SYSTEM (eV)
  ---------------------------------------------------
  free  energy   TOTEN  =      -730.46677462 eV
  energy  without entropy=     -730.45014663  energy(sigma->0) =     -730.45846062
 Edisp (eV)   -4.78287
  in kB      -2.34021    -2.20572    -2.23797     0.00181     0.03332    -0.00334
  external pressure =       -2.26 kB  Pullay stress =        0.00 kB
 VOLUME and BASIS-vectors are now :
 -----------------------------------------------------------------------------
  energy-cutoff  :      600.00
  volume of cell :      881.40
      direct lattice vectors                 reciprocal lattice vectors
     3.565446040  0.000610289  0.000165220     0.280461334  0.043228048  0.023390081
    -1.772882802 11.495465230  0.012763993    -0.000015362  0.086977101  0.010226286
    -1.403484571 -2.528234957 21.501157330    -0.000002146 -0.000051965  0.046502874
  length of vectors
     3.565446097 11.631379849 21.694734556     0.284735527  0.087576214  0.046502903

VASP's OUTCAR for polymorph S6, relaxed in r2SCAN+D4
  FREE ENERGIE OF THE ION-ELECTRON SYSTEM (eV)
  ---------------------------------------------------
  free  energy   TOTEN  =      -729.15511869 eV
  energy  without entropy=     -729.13348206  energy(sigma->0) =     -729.14430038
  Edisp (eV):   -3.45575
  in kB      -1.56722    -1.50887    -1.42546     0.00579    -0.02714     0.00648
  external pressure =       -1.50 kB  Pullay stress =        0.00 kB
 VOLUME and BASIS-vectors are now :
 -----------------------------------------------------------------------------
  energy-cutoff  :      600.00
  volume of cell :      891.66
      direct lattice vectors                 reciprocal lattice vectors
     3.570453213  0.000721567  0.000014922     0.280067671  0.043157166  0.022958267
    -1.774965307 11.511166629  0.013985090    -0.000017595  0.086857323  0.009986113
    -1.393778741 -2.494154379 21.691227483    -0.000000181 -0.000056030  0.046095132
  length of vectors
     3.570453286 11.647216602 21.878591704     0.284301818  0.087429499  0.046095166

VASP's OUTCAR for polymorph S6, relaxed in r2SCAN+rVV10
  FREE ENERGIE OF THE ION-ELECTRON SYSTEM (eV)
  ---------------------------------------------------
  free  energy   TOTEN  =      -715.47511593 eV
  energy  without entropy=     -715.44910004  energy(sigma->0) =     -715.46210799
  in kB      -2.44359    -1.61884    -1.11422     0.05907     0.16774    -0.05831
  external pressure =       -1.73 kB  Pullay stress =        0.00 kB
 VOLUME and BASIS-vectors are now :
 -----------------------------------------------------------------------------
  energy-cutoff  :      600.00
  volume of cell :      875.90
      direct lattice vectors                 reciprocal lattice vectors
     3.573695815 -0.000427849  0.000856755     0.279821899  0.043307756  0.023555459
    -1.774843684 11.477720050 -0.018431749     0.000007985  0.087142951  0.010211665
    -1.410595836 -2.502681479 21.358153990    -0.000011218  0.000073466  0.046828393
  length of vectors
     3.573695944 11.614149447 21.550497374     0.284131512  0.087739227  0.046828452

VASP's OUTCAR for polymorph S32, relaxed in r2SCAN+D3(BJ)
  FREE ENERGIE OF THE ION-ELECTRON SYSTEM (eV)
  ---------------------------------------------------
  free  energy   TOTEN  =      -730.18579594 eV
  energy  without entropy=     -730.18579594  energy(sigma->0) =     -730.18579594
 Edisp (eV)   -4.43250
  in kB      -1.19201    -1.23667    -1.22603     0.00231     0.01273    -0.01159
  external pressure =       -1.22 kB  Pullay stress =        0.00 kB
 VOLUME and BASIS-vectors are now :
 -----------------------------------------------------------------------------
  energy-cutoff  :      600.00
  volume of cell :      937.98
      direct lattice vectors                 reciprocal lattice vectors
     3.662284183  0.005363403  0.006520376     0.273112097 -0.039285046 -0.000522980
     1.830714290 12.726852864  0.029100235    -0.000083655  0.078626500 -0.017688814
     0.690375442  4.531435479 20.138894594    -0.000088305 -0.000100894  0.049680888
  length of vectors
     3.662293914 12.857882619 20.653948804     0.275923550  0.080591734  0.049681069

VASP's OUTCAR for polymorph S32, relaxed in r2SCAN+D4
  FREE ENERGIE OF THE ION-ELECTRON SYSTEM (eV)
  ---------------------------------------------------
  free  energy   TOTEN  =      -729.00802018 eV
  energy  without entropy=     -729.00802018  energy(sigma->0) =     -729.00802018
  Edisp (eV):   -3.19952
  in kB      -1.01453    -0.99140    -0.94320    -0.04768     0.03079    -0.01573
  external pressure =       -0.98 kB  Pullay stress =        0.00 kB
 VOLUME and BASIS-vectors are now :
 -----------------------------------------------------------------------------
  energy-cutoff  :      600.00
  volume of cell :      953.66
      direct lattice vectors                 reciprocal lattice vectors
     3.666772788  0.003013217  0.007626957     0.272752808 -0.039192223 -0.000587284
     1.840016421 12.804939822  0.026542598    -0.000027850  0.078135096 -0.017479705
     0.697082194  4.546713530 20.322910996    -0.000102325 -0.000087339  0.049228599
  length of vectors
     3.666781958 12.936492909 20.836968082     0.275554839  0.080066435  0.049228783
